# Thermal expansion and heat capacity: CaCu5P4O16, polymorph S29

The nominal charges in CaCu5P4O16 are Ca +2, Cu +2, P +5 and O -2.

Thermal expansion and heat capacity of polymorph S29, from harmonic phonons in the learned potential
| At 300 K | Value | Error bar | The bar covers |
| --- | --- | --- | --- |
| Volume expansion, first order (10⁻⁶/K) | 19.2 | ±0.8 | supercell, mesh and strain; the two theories |
| Volume expansion, quasi-harmonic over volume (10⁻⁶/K) | 18.7 | ±0.5 | the two theories; the fit's range |
| Grüneisen parameter, αBV/Cv | 0.61 | ±0.03 | supercell, mesh and strain; the two theories |
| Cp (J/(K mol of atoms)) | 16.66 | ±0.01 | supercell, mesh and strain; the expansion's bar |
| Vibrational entropy (J/(K mol of atoms)) | 16.87 | ±0.01 | supercell, mesh and strain |
| Static bulk modulus (GPa) | 78.8 | ±0.1 | supercell, mesh and strain |
| Bulk modulus, quasi-harmonic over volume (GPa) | 77.3 | ±0.3 | the fit's range |
| Cp (J/(g K)) | 0.587 | ±0.001 | supercell, mesh and strain; the expansion's bar |
| Debye temperature of the hot limit, from the mean square frequency (K) | 1073 | not calculated | nothing |

Linear expansion of S29 at 300 K, to first order (10⁻⁶/K)
| Run | Along a | Along b | Along c | Least principal value | Middle | Greatest |
| --- | --- | --- | --- | --- | --- | --- |
| Main | 8.6 | 8.9 | 4.8 | 0.8 | 3.0 | 15.4 |
| Repeated with other settings | 8.1 | 9.2 | 4.5 | 0.2 | 2.9 | 15.4 |

Against temperature
| T (K) | Volume expansion, first order (10⁻⁶/K) | Volume expansion, quasi-harmonic over volume (10⁻⁶/K) | Cp, first order (J/(g K)) | Bulk modulus, quasi-harmonic over volume (GPa) |
| --- | --- | --- | --- | --- |
| 100 | 9.0 | 8.6 | 0.240 | 78.5 |
| 200 | 15.8 | 15.2 | 0.453 | 77.9 |
| 300 | 19.2 | 18.7 | 0.587 | 77.3 |
| 400 | 21.2 | 20.8 | 0.675 | 76.6 |
| 600 | 23.2 | 22.9 | 0.772 | 75.2 |
| 900 | 24.4 | 24.3 | 0.834 | 73.2 |

Sources of the error bar on the first-order volume expansion of S29, added in quadrature
| Source | Arithmetic | Change (10⁻⁶/K) |
| --- | --- | --- |
| supercell, mesh and strain | 18.54 − 19.17 | −0.63 |
| the two theories | 18.70 − 19.17 | −0.47 |

Limits and warnings
No bar covers anharmonicity beyond the quasi-harmonic level or the functional's error.
The potential has no spins, so magnetic order, its heat capacity and its coupling to the lattice are left out.
No separate long-range electric term is added to the phonons, so the splitting of longitudinal from transverse optical modes is missing at Γ and rough near it.
Values above room temperature assume that the phase survives.

Wall time and hardware
The relaxation and the phonons at rest, under strain and at each volume, with their tests, in the learned potential, for S29 (52 atoms in the cell): 310 s on one H100 and 20 CPU cores, both shared with up to five other calculations.
